# Thermal expansion and heat capacity: NaCr3Cl8O, polymorph S54

The nominal charges in NaCr3Cl8O are Na +1, Cr +3, Cl -1 and O -2.

Thermal expansion and heat capacity of polymorph S54, from harmonic phonons in the learned potential
| At 300 K | Value | Error bar | The bar covers |
| --- | --- | --- | --- |
| Volume expansion, first order (10⁻⁶/K) | 53.3 | ±4.3 | supercell, mesh and strain; the two theories |
| Volume expansion, quasi-harmonic over volume (10⁻⁶/K) | 57.6 | ±4.3 | the two theories; the fit's range |
| Grüneisen parameter, αBV/Cv | 0.95 | ±0.08 | supercell, mesh and strain; the two theories |
| Cp (J/(K mol of atoms)) | 22.62 | ±0.05 | supercell, mesh and strain; the expansion's bar |
| Vibrational entropy (J/(K mol of atoms)) | 28.53 | ±0.01 | supercell, mesh and strain |
| Static bulk modulus (GPa) | 31.5 | ±0.1 | supercell, mesh and strain |
| Bulk modulus, quasi-harmonic over volume (GPa) | 29.0 | ±0.1 | the fit's range |
| Cp (J/(g K)) | 0.615 | ±0.001 | supercell, mesh and strain; the expansion's bar |
| Debye temperature of the hot limit, from the mean square frequency (K) | 492 | not calculated | nothing |

Linear expansion of S54 at 300 K, to first order (10⁻⁶/K)
| Run | Along a | Along b | Along c | Least principal value | Middle | Greatest |
| --- | --- | --- | --- | --- | --- | --- |
| Main | 24.2 | 36.1 | 5.4 | −17.8 | 8.1 | 63.0 |
| Repeated with other settings | 24.4 | 36.1 | 5.4 | −18.7 | 8.3 | 63.7 |

Against temperature
| T (K) | Volume expansion, first order (10⁻⁶/K) | Volume expansion, quasi-harmonic over volume (10⁻⁶/K) | Cp, first order (J/(g K)) | Bulk modulus, quasi-harmonic over volume (GPa) |
| --- | --- | --- | --- | --- |
| 100 | 35.2 | 36.8 | 0.339 | 30.5 |
| 200 | 48.9 | 51.8 | 0.539 | 29.7 |
| 300 | 53.3 | 57.6 | 0.615 | 29.0 |
| 400 | 55.2 | 60.9 | 0.650 | 28.2 |

Sources of the error bar on the first-order volume expansion of S54, added in quadrature
| Source | Arithmetic | Change (10⁻⁶/K) |
| --- | --- | --- |
| supercell, mesh and strain | 53.32 − 53.34 | −0.02 |
| the two theories | 57.63 − 53.34 | 4.29 |

Limits and warnings
No bar covers anharmonicity beyond the quasi-harmonic level or the functional's error.
The potential has no spins, so magnetic order, its heat capacity and its coupling to the lattice are left out.
In S54 43% of the rms force at 600 K isn't harmonic, so its values at that temperature and above are rough.
For Na in S54 58% of the rms force isn't harmonic at 300 K, so that element's motion is rough from there.
No separate long-range electric term is added to the phonons, so the splitting of longitudinal from transverse optical modes is missing at Γ and rough near it.
Values above room temperature assume that the phase survives.

Wall time and hardware
The relaxation and the phonons at rest, under strain and at each volume, with their tests, in the learned potential, for S54 (26 atoms in the cell): 8 s on one H100 and 20 CPU cores, both shared with up to five other calculations.
